# Thermal expansion and heat capacity: Pd2SCl6, polymorph S4

The nominal charges in Pd2SCl6 are Pd +4, S -2 and Cl -1.

Thermal expansion and heat capacity of polymorph S4, from harmonic phonons in the learned potential
| At 300 K | Value | Error bar | The bar covers |
| --- | --- | --- | --- |
| Volume expansion, first order (10⁻⁶/K) | 99.3 | ±16.3 | supercell, mesh and strain; the two theories |
| Volume expansion, quasi-harmonic over volume (10⁻⁶/K) | 115.6 | ±16.4 | the two theories; the fit's range |
| Grüneisen parameter, αBV/Cv | 0.89 | ±0.14 | supercell, mesh and strain; the two theories |
| Cp (J/(K mol of atoms)) | 23.23 | ±0.14 | supercell, mesh and strain; the expansion's bar |
| Vibrational entropy (J/(K mol of atoms)) | 34.82 | ±0.02 | supercell, mesh and strain |
| Static bulk modulus (GPa) | 13.4 | ±0.1 | supercell, mesh and strain |
| Bulk modulus, quasi-harmonic over volume (GPa) | 10.8 | ±0.2 | the fit's range |
| Cp (J/(g K)) | 0.457 | ±0.003 | supercell, mesh and strain; the expansion's bar |
| Debye temperature of the hot limit, from the mean square frequency (K) | 456 | not calculated | nothing |

Linear expansion of S4 at 300 K, to first order (10⁻⁶/K)
| Run | Along a | Along b | Along c | Least principal value | Middle | Greatest |
| --- | --- | --- | --- | --- | --- | --- |
| Main | 19.9 | 56.1 | 11.0 | −37.7 | 51.7 | 85.3 |
| Repeated with other settings | 20.5 | 55.6 | 9.9 | −39.0 | 52.7 | 85.1 |

Against temperature
| T (K) | Volume expansion, first order (10⁻⁶/K) | Volume expansion, quasi-harmonic over volume (10⁻⁶/K) | Cp, first order (J/(g K)) | Bulk modulus, quasi-harmonic over volume (GPa) |
| --- | --- | --- | --- | --- |
| 100 | 87.0 | 92.0 | 0.284 | 12.5 |
| 200 | 96.6 | 107.1 | 0.407 | 11.7 |
| 300 | 99.3 | 115.6 | 0.457 | 10.8 |

Sources of the error bar on the first-order volume expansion of S4, added in quadrature
| Source | Arithmetic | Change (10⁻⁶/K) |
| --- | --- | --- |
| supercell, mesh and strain | 98.79 − 99.29 | −0.50 |
| the two theories | 115.56 − 99.29 | 16.27 |

Limits and warnings
No bar covers anharmonicity beyond the quasi-harmonic level or the functional's error.
In S4 43% of the rms force at 600 K isn't harmonic, so its values at that temperature and above are rough.
No separate long-range electric term is added to the phonons, so the splitting of longitudinal from transverse optical modes is missing at Γ and rough near it.
Values above room temperature assume that the phase survives.

Wall time and hardware
The relaxation and the phonons at rest, under strain and at each volume, with their tests, in the learned potential, for S4 (18 atoms in the cell): 36 s on one H100 and 20 CPU cores, both shared with up to five other calculations.
